# Charges and bonding: Mg2SbP3O12, polymorph S4

Calculated with VASP (r²SCAN+rVV10, r²SCAN and HSE06).

The nominal charges in Mg2SbP3O12 are Mg +2, Sb +5, P +5 and O -2.

Charges and bonding of Mg2SbP3O12 in polymorph S4
Structure: S4 (P1), 36 atoms
Method: Bader basins of the density in r²SCAN with rVV10, by critic2

Bader charges (e) and basin volumes (Å³), as each element's mean (± is the change with lighter settings and to HSE06, and at least 0.01)
Mg: +1.70 ± 0.01, nominal charge +2, volume 5.2
Sb: +3.24 ± 0.01, nominal charge +5, volume 8.6, sites from +3.23 to +3.25
P: +3.77 ± 0.02, nominal charge +5, volume 3.0, sites from +3.75 to +3.79
O: -1.50 ± 0.01, nominal charge -2, volume 18.1, sites from -1.58 to -1.43
Nominal charges are assumed with the formula, for every polymorph alike, and need not be this structure's oxidation states

Hirshfeld charges (e), as each element's mean
Mg +0.37, Sb +0.83, P +0.47, O -0.25

Least density on the line between neighbours (e/Å³), as a mean, with their mean distance and the ELF there
P–O: 1.50 at 1.54 Å, ELF 0.79
Sb–O: 0.85 at 1.96 Å, ELF 0.38
Mg–O: 0.31 at 2.03 Å, ELF 0.60
Only the outer shell of Mg counts in this ELF, which raises it beside that element even where a bond is ionic. A high value there doesn't show covalent bonding.

Range of the smooth density's electrostatic energy at the nuclei, among each element's sites (eV; not core levels: no exchange, correlation or one-centre terms)
Mg 0.02, Sb 0.14, P 0.98, O 1.50

Wall time and hardware
Rough PBE steps, only to start the orbitals (for the charges), in VASP at 600 eV, 36 atoms of S4 (P1), 12 k-points, 140 bands: 115 s on 16 CPU cores (Intel(R) Xeon(R) Processor)
r²SCAN+rVV10, self-consistent (for the charges), in VASP at 600 eV, 36 atoms of S4 (P1), 12 k-points, 140 bands: 276 s on 16 CPU cores (Intel(R) Xeon(R) Processor)
r²SCAN+rVV10, ELF of converged orbitals (for the charges), in VASP at 600 eV, 36 atoms of S4 (P1), 12 k-points, 140 bands: 8 s on 16 CPU cores (Intel(R) Xeon(R) Processor)
Rough PBE steps, only to start the orbitals (for the charges' error bars), in VASP at 500 eV, 36 atoms of S4 (P1), 2 k-points, 140 bands: 29 s on 16 CPU cores (AMD EPYC)
r²SCAN, self-consistent (for the charges' error bars), in VASP at 500 eV, 36 atoms of S4 (P1), 2 k-points, 140 bands: 54 s on 16 CPU cores (AMD EPYC)
HSE06, self-consistent from converged r²SCAN orbitals (for the charges' error bars), in VASP at 500 eV, 36 atoms of S4 (P1), 2 k-points, 120 bands: 201 s on 16 CPU cores (AMD EPYC)
Bader basins in critic2, 36 atoms of S4 (P1), grid 90×144×216: 7.5 s with 16 CPU threads (Intel(R) Xeon(R) Processor)
Hirshfeld charges in critic2, 36 atoms of S4 (P1), grid 90×144×216: 13.3 s with 16 CPU threads (Intel(R) Xeon(R) Processor)
